# A shear to the peak of the stress for F1-1: ThMn3Re2

Its self-consistent runs, the preliminary ones and those for corrections included. Energies and band edges depend on the cutoff and k-points, and different programs and functionals share no zero. This build of our DFT code has its own zero of energy, so its totals and levels can't be compared with an earlier build's, and its gaps can differ too
| Program | Functional | Cutoff (eV) | Cell | Å³/atom | k-points | Energy (eV) | Pressure (GPa) | Largest force (eV/Å) |
| --- | --- | --- | --- | --- | --- | --- | --- | --- |
| Our DFT code | r2scan+rvv10 (spin) | 500 | Th6Re12Mn18 | 16.049 | 6 | −319.01649 | 1.971 | 1.4370 |
| Our DFT code | r2scan+rvv10 (spin) | 500 | Th6Re12Mn18 | 16.222 | 25 | −319.58556 | 0.010 | 0.0046 |
| Our DFT code | r2scan+rvv10 (spin) | 500 | Th6Re12Mn18 | 16.222 | 59 | −319.58712 | 0.008 | 0.0074 |
| Our DFT code | r2scan+rvv10 (spin) | 500 | Th6Re12Mn18 | 16.222 | 40 | −319.57246 | −0.013 | 0.0010 |
| Our DFT code | r2scan+rvv10 (spin) | 500 | Th6Re12Mn18 | 16.385 | 40 | −319.52883 | −1.202 | 0.0019 |
| Our DFT code | r2scan+rvv10 (spin) | 500 | Th6Re12Mn18 | 16.385 | 40 | −319.52749 | −1.403 | 0.0021 |
| Our DFT code | r2scan+rvv10 (spin) | 500 | Th6Re12Mn18 | 16.385 | 40 | −319.54323 | −1.108 | 0.0013 |
| Our DFT code | r2scan+rvv10 (spin) | 500 | Th6Re12Mn18 | 16.220 | 40 | −319.57289 | 0.000 | 0.0009 |
| Our DFT code | r2scan+rvv10 (spin) | 500 | Th6Re12Mn18 | 16.220 | 40 | −319.57289 | 0.001 | 0.0009 |
| Our DFT code | r2scan+rvv10 (spin) | 500 | Th6Re12Mn18 | 16.211 | 40 | −319.34381 | 0.088 | 0.0007 |
| Our DFT code | r2scan+rvv10 (spin) | 500 | Th6Re12Mn18 | 16.225 | 40 | −319.34421 | −0.009 | 0.0014 |
| Our DFT code | r2scan+rvv10 (spin) | 500 | Th6Re12Mn18 | 16.224 | 40 | −319.34414 | 0.006 | 0.0019 |
| Our DFT code | r2scan+rvv10 (spin) | 500 | Th6Re12Mn18 | 16.229 | 40 | −318.56047 | 0.300 | 0.0021 |
| Our DFT code | r2scan+rvv10 (spin) | 500 | Th6Re12Mn18 | 16.263 | 40 | −318.56207 | 0.050 | 0.0014 |
| Our DFT code | r2scan+rvv10 (spin) | 500 | Th6Re12Mn18 | 16.271 | 40 | −318.56260 | 0.001 | 0.0016 |
| Our DFT code | r2scan+rvv10 (spin) | 500 | Th6Re12Mn18 | 16.318 | 40 | −317.26253 | 0.311 | 0.0069 |
| Our DFT code | r2scan+rvv10 (spin) | 500 | Th6Re12Mn18 | 16.365 | 40 | −317.26413 | 0.060 | 0.0070 |
| Our DFT code | r2scan+rvv10 (spin) | 500 | Th6Re12Mn18 | 16.457 | 40 | −315.63411 | 0.433 | 0.0057 |
| Our DFT code | r2scan+rvv10 (spin) | 500 | Th6Re12Mn18 | 16.540 | 40 | −315.64892 | 0.142 | 0.0070 |
| Our DFT code | r2scan+rvv10 (spin) | 500 | Th6Re12Mn18 | 16.573 | 40 | −315.65393 | 0.015 | 0.0094 |
| Our DFT code | r2scan+rvv10 (spin) | 500 | Th6Re12Mn18 | 16.780 | 40 | −314.30049 | −1.024 | 0.0103 |
| Our DFT code | r2scan+rvv10 (spin) | 500 | Th6Re12Mn18 | 16.571 | 40 | −314.36651 | 0.005 | 0.0075 |
| Our DFT code | r2scan+rvv10 (spin) | 500 | Th6Re12Mn18 | 16.569 | 40 | −314.37806 | −0.018 | 0.0099 |
| Our DFT code | r2scan+rvv10 (spin) | 500 | Th6Re12Mn18 | 16.469 | 40 | −316.47738 | −0.055 | 0.0036 |
| Our DFT code | r2scan+rvv10 (spin) | 500 | Th6Re12Mn18 | 16.458 | 40 | −316.47643 | −0.011 | 0.0044 |
| Our DFT code | r2scan+rvv10 (spin) | 500 | Th6Re12Mn18 | 16.677 | 40 | −314.89791 | −0.720 | 0.0096 |
| Our DFT code | r2scan+rvv10 (spin) | 500 | Th6Re12Mn18 | 16.538 | 40 | −314.91376 | 0.026 | 0.0088 |
| Our DFT code | r2scan+rvv10 (spin) | 500 | Th6Re12Mn18 | 16.539 | 40 | −314.92003 | −0.003 | 0.0078 |
| Our DFT code | r2scan+rvv10 (spin) | 500 | Th6Re12Mn18 | 16.631 | 40 | −315.24780 | 0.056 | 0.0038 |
| Our DFT code | r2scan+rvv10 (spin) | 500 | Th6Re12Mn18 | 16.645 | 40 | −315.25133 | 0.014 | 0.0062 |
